# Self-consistent phonons for S1: CsRbAgBrF2

Its self-consistent runs, the preliminary ones and those for corrections included. Energies and band edges depend on the cutoff and k-points, and different programs and functionals share no zero. A gap that is reported also takes in k-points off these meshes
| Program | Functional | Cutoff (eV) | Cell | Å³/atom | k-points | Energy (eV) | Band edges on its mesh (eV) | Pressure (GPa) | Largest force (eV/Å) |
| --- | --- | --- | --- | --- | --- | --- | --- | --- | --- |
| Our DFT code | r2scan+rvv10 | 500 | Cs2Rb2Ag2Br2F4 | 24.912 | 12 | −41958.39214 | 4.8571 7.7937 | −0.101 | 0.0288 |
| Our DFT code | r2scan+rvv10 | 500 | Cs2Rb2Ag2Br2F4 | 24.828 | 12 | −41958.39277 | 4.9031 7.8396 | 0.011 | 0.0091 |
| Our DFT code | r2scan+rvv10 | 500 | Cs2Rb2Ag2Br2F4 | 24.828 | 32 | −41958.39297 | 4.9030 7.8396 | 0.010 | 0.0091 |
| Our DFT code | r2scan+rvv10 | 500 | Cs2Rb2Ag2Br2F4 | 24.828 | 16 | −41958.39299 | 4.8140 8.0833 | 0.010 | 0.0091 |
| Our DFT code | r2scan+rvv10 | 500 | Cs8Rb8Ag8Br8F16 | 25.734 | 4 | −167830.93625 | 4.5346 7.6464 | 0.472 | 1.5477 |
| Our DFT code | r2scan+rvv10 | 500 | Cs8Rb8Ag8Br8F16 | 25.734 | 4 | −167831.72718 | 4.4504 7.6081 | −0.141 | 0.9823 |
| Our DFT code | r2scan+rvv10 | 500 | Cs8Rb8Ag8Br8F16 | 25.734 | 4 | −167831.32686 | 4.3648 7.5430 | −0.280 | 1.5880 |
| Our DFT code | r2scan+rvv10 | 500 | Cs8Rb8Ag8Br8F16 | 25.734 | 4 | −167831.52294 | 4.3860 7.5618 | −0.187 | 1.4151 |
| Our DFT code | r2scan+rvv10 | 500 | Cs8Rb8Ag8Br8F16 | 25.734 | 4 | −167831.41751 | 4.4867 7.5216 | −0.122 | 1.0834 |
| Our DFT code | r2scan+rvv10 | 500 | Cs8Rb8Ag8Br8F16 | 25.734 | 4 | −167831.04632 | 4.4701 7.5133 | −0.205 | 3.1485 |
| Our DFT code | r2scan+rvv10 | 500 | Cs8Rb8Ag8Br8F16 | 25.734 | 4 | −167830.89966 | 4.3886 7.5292 | 0.056 | 1.5780 |
| Our DFT code | r2scan+rvv10 | 500 | Cs8Rb8Ag8Br8F16 | 25.734 | 4 | −167831.75189 | 4.4403 7.5185 | −0.534 | 0.9006 |
| Our DFT code | r2scan+rvv10 | 500 | Cs8Rb8Ag8Br8F16 | 25.734 | 4 | −167831.82886 | 4.4430 7.5568 | −0.432 | 1.1535 |
| Our DFT code | r2scan+rvv10 | 500 | Cs8Rb8Ag8Br8F16 | 25.734 | 4 | −167831.85930 | 4.4368 7.6345 | −0.309 | 1.3356 |
| Our DFT code | r2scan+rvv10 | 500 | Cs8Rb8Ag8Br8F16 | 25.734 | 4 | −167831.81288 | 4.3776 7.5230 | −0.408 | 0.8328 |
| Our DFT code | r2scan+rvv10 | 500 | Cs8Rb8Ag8Br8F16 | 25.734 | 4 | −167831.05903 | 4.6033 7.6368 | −0.070 | 1.4597 |
